# A search for the first reaction for S4: Sr2HSN

Its self-consistent runs, the preliminary ones and those for corrections included. Energies and band edges depend on the cutoff and k-points, and different programs and functionals share no zero
| Program | Functional | Cutoff (eV) | Cell | Å³/atom | k-points | Energy (eV) | Pressure (GPa) | Largest force (eV/Å) |
| --- | --- | --- | --- | --- | --- | --- | --- | --- |
| VASP | r2scan+rvv10 (spin) | 500 | Sr1S1 | 27.654 | 10 | −32.35465 |  | 0.0000 |
| VASP | r2scan+rvv10 | 600 | Sr1S1 | 27.255 | 8 | −32.35205 | −0.009 | 0.0000 |
| VASP | r2scan+rvv10 | 600 | Sr1S1 | 27.255 | 20 | −32.35775 | −0.011 | 0.0000 |
| VASP | r2scan+rvv10 (spin) | 500 | Sr4H4N4 | 13.893 | 12 | −138.14850 |  | 0.1686 |
| VASP | r2scan+rvv10 | 600 | Sr4H4N4 | 13.649 | 10 | −138.18239 | −0.018 | 0.0148 |
| VASP | r2scan+rvv10 | 600 | Sr4H4N4 | 13.649 | 30 | −138.19137 | −0.021 | 0.0123 |
| VASP | r2scan+rvv10 | 600 | N1H3 | 487.500 | 1 | −20.19734 | −0.005 | 0.0041 |
| VASP | r2scan+rvv10 (spin) | 500 | H12N4 | 7.139 | 16 | −82.50115 |  | 0.1268 |
| VASP | r2scan+rvv10 | 600 | H12N4 | 6.924 | 10 | −82.57303 | −0.030 | 0.0196 |
| VASP | r2scan+rvv10 | 600 | H12N4 | 6.924 | 48 | −82.57322 | −0.315 | 0.0190 |
| VASP | r2scan+rvv10 (spin) | 500 | H12N4 | 7.914 | 8 | −82.50638 |  | 0.1259 |
| VASP | r2scan+rvv10 | 600 | H12N4 | 7.282 | 6 | −82.60072 | −0.082 | 0.0177 |
| VASP | r2scan+rvv10 | 600 | H12N4 | 7.282 | 22 | −82.60153 | −0.387 | 0.0177 |
| VASP | r2scan+rvv10 (spin) | 500 | H12N4 | 9.545 | 6 | −82.32498 |  | 0.1513 |
| VASP | r2scan+rvv10 | 600 | H12N4 | 7.247 | 4 | −82.60042 | −0.062 | 0.0246 |
| VASP | r2scan+rvv10 | 600 | H12N4 | 7.211 | 6 | −82.60067 | −0.013 | 0.0100 |
| VASP | r2scan+rvv10 | 600 | H12N4 | 7.211 | 22 | −82.60117 | −0.214 | 0.0098 |
| VASP | r2scan+rvv10 (spin) | 500 | Sr2H8N4 | 11.722 | 8 | −111.57019 |  | 0.1142 |
| VASP | r2scan+rvv10 | 600 | Sr2H8N4 | 11.521 | 5 | −111.62005 | 0.017 | 0.0044 |
| VASP | r2scan+rvv10 | 600 | Sr2H8N4 | 11.521 | 20 | −111.62368 | −0.123 | 0.0063 |
